# Thermal expansion and heat capacity: K12Mg4Zn3Sn5F36, polymorph F3

The nominal charges in K12Mg4Zn3Sn5F36 are K +1, Mg +2, Zn +2, Sn +2 and F -1.

Thermal expansion and heat capacity of polymorph F3, from harmonic phonons in the learned potential
Polymorph F3 is an ensemble of orderings. The values are for ordering F3-6 (P1, 60 atoms), ordering F3-1 (P1, 60 atoms) and ordering S149 (P1, 60 atoms), which stand for 48%, 47% and 6% of its weight at 300 K, each for itself and for any uncalculated orderings that are assigned to it. Its values are their averages with those weights, scaled to add up to one, at every temperature, and a spread is their weighted standard deviation. Each is a periodic ordering, so disorder within a crystal isn't included.
| At 300 K | Value | Error bar | The bar covers | Spread among orderings |
| --- | --- | --- | --- | --- |
| Volume expansion, first order (10⁻⁶/K) | 81.2 | ±3.2 | supercell, mesh and strain; the two theories | 1.3 |
| Volume expansion, quasi-harmonic over volume (10⁻⁶/K) | 80.1 | ±3.6 | the two theories; the fit's range | 1.2 |
| Grüneisen parameter, αBV/Cv | 1.06 | ±0.04 | supercell, mesh and strain; the two theories | 0.02 |
| Cp (J/(K mol of atoms)) | 22.76 | ±0.05 | supercell, mesh and strain; the expansion's bar | 0.01 |
| Vibrational entropy (J/(K mol of atoms)) | 29.10 | ±0.01 | supercell, mesh and strain | 0.03 |
| Static bulk modulus (GPa) | 31.1 | ±0.1 | supercell, mesh and strain | 0.1 |
| Bulk modulus, quasi-harmonic over volume (GPa) | 28.4 | ±1.0 | the fit's range | 0.5 |
| Cp (J/(g K)) | 0.669 | ±0.002 | supercell, mesh and strain; the expansion's bar | 0.000 |
| Debye temperature of the hot limit, from the mean square frequency (K) | 484 | not calculated | nothing | 1 |

Linear expansion of ordering F3-6 at 300 K, to first order (10⁻⁶/K)
| Run | Along a | Along b | Along c | Least principal value | Middle | Greatest |
| --- | --- | --- | --- | --- | --- | --- |
| Main | 27.1 | 11.2 | 38.0 | 10.7 | 27.4 | 41.7 |
| Repeated with other settings | 26.4 | 10.2 | 40.8 | 9.4 | 26.7 | 46.5 |

Against temperature
| T (K) | Volume expansion, first order (10⁻⁶/K) | Volume expansion, quasi-harmonic over volume (10⁻⁶/K) | Cp, first order (J/(g K)) | Bulk modulus, quasi-harmonic over volume (GPa) |
| --- | --- | --- | --- | --- |
| 100 | 55.1 | 55.7 | 0.379 | 30.5 |
| 200 | 75.0 | 74.9 | 0.587 | 29.4 |
| 300 | 81.2 | 80.1 | 0.669 | 28.4 |
| 400 | 83.7 | 81.2 | 0.709 | 27.5 |
| 600 | 85.7 | 78.6 | 0.750 | 26.3 |

Sources of the error bar on the first-order volume expansion of ordering F3-6, added in quadrature
| Source | Arithmetic | Change (10⁻⁶/K) |
| --- | --- | --- |
| supercell, mesh and strain | 82.62 − 79.90 | 2.72 |
| the two theories | 81.22 − 79.90 | 1.32 |

Sources of the error bar on the first-order volume expansion of ordering F3-1, which adds most to the mean bar, added in quadrature
| Source | Arithmetic | Change (10⁻⁶/K) |
| --- | --- | --- |
| supercell, mesh and strain | 83.09 − 82.49 | 0.60 |
| the two theories | 79.37 − 82.49 | −3.12 |

Limits and warnings
Each error bar is the weighted mean of the orderings' own.
No bar covers anharmonicity beyond the quasi-harmonic level or the functional's error.
In ordering F3-6 51% of the rms force at 600 K isn't harmonic, so its values at that temperature and above are rough.
For K in ordering F3-6 43% of the rms force isn't harmonic at 300 K, so that element's motion is rough from there.
In ordering F3-1 56% of the rms force at 600 K isn't harmonic, so its values at that temperature and above are rough.
For K in ordering F3-1 42% of the rms force isn't harmonic at 300 K, so that element's motion is rough from there.
In ordering S149 51% of the rms force at 600 K isn't harmonic, so its values at that temperature and above are rough.
For K in ordering S149 46% of the rms force isn't harmonic at 300 K, so that element's motion is rough from there.
No separate long-range electric term is added to the phonons, so the splitting of longitudinal from transverse optical modes is missing at Γ and rough near it.
Values above room temperature assume that the phase survives.

Wall time and hardware
The relaxation and the phonons at rest, under strain and at each volume, with their tests, in the learned potential, for ordering F3-6 (60 atoms in the cell): 331 s on one H100 and 20 CPU cores, both shared with up to five other calculations.
The relaxation and the phonons at rest, under strain and at each volume, with their tests, in the learned potential, for ordering F3-1 (60 atoms in the cell): 314 s on one H100 and 20 CPU cores, both shared with up to five other calculations.
The relaxation and the phonons at rest, under strain and at each volume, with their tests, in the learned potential, for ordering S149 (60 atoms in the cell): 311 s on one H100 and 20 CPU cores, both shared with up to five other calculations.
